# A search for the full decomposition for F1-1: ErCrInO5

Its self-consistent runs, the preliminary ones and those for corrections included. Energies and band edges depend on the cutoff and k-points, and different programs and functionals share no zero
| Program | Functional | Cutoff (eV) | Cell | Å³/atom | k-points | Energy (eV) | Pressure (GPa) | Largest force (eV/Å) |
| --- | --- | --- | --- | --- | --- | --- | --- | --- |
| VASP | r2scan+rvv10 (spin) | 500 | In16O24 | 13.093 | 4 | −570.43758 |  | 0.0326 |
| VASP | r2scan+rvv10 | 600 | In16O24 | 13.003 | 3 | −570.41631 | 0.024 | 0.0049 |
| VASP | r2scan+rvv10 | 600 | In16O24 | 13.003 | 8 | −570.43170 | 0.063 | 0.0039 |
| VASP | r2scan+rvv10 (spin, 4f in the core) | 500 | Er4Cr4O14 | 10.972 | 4 | −348.69505 |  | 0.2325 |
| VASP | r2scan+rvv10 (spin, 4f in the core) | 600 | Er4Cr4O14 | 10.832 | 4 | −348.82503 | 0.061 | 0.0129 |
| VASP | r2scan+rvv10 (4f in the core) | 500 | Er4Cr4O14 | 10.832 | 8 | −343.47615 |  | 0.4361 |
| VASP | r2scan+rvv10 (spin, 4f in the core) | 500 | Er4Cr4O14 | 10.832 | 8 | −348.72397 |  | 0.0287 |
| VASP | r2scan+rvv10 (spin, 4f in the core) | 500 | Er4Cr4O14 | 10.832 | 13 | −348.20006 |  | 0.1781 |
| VASP | r2scan+rvv10 (spin, 4f in the core) | 500 | Er4Cr4O14 | 12.361 | 8 | −346.14394 |  | 0.2196 |
| VASP | r2scan+rvv10 (spin, 4f in the core) | 500 | Er4Cr4O14 | 12.361 | 13 | −345.67399 |  | 0.4276 |
| VASP | r2scan+rvv10 (spin, 4f in the core) | 600 | Er4Cr4O14 | 10.832 | 16 | −348.80153 | 0.138 | 0.0187 |
